# Searches of neighbouring compositions: Cs3MgZnNiF9

DFT here is VASP in r²SCAN+rVV10. “The potential” is a learned interatomic potential.

Cs4MgZnNiF10, as DFT relaxed it:
P-1; a 7.704, b 7.870, c 11.677, α 74.3, β 72.2, γ 63.1
Cs 2i 0.786 0.972 0.158
Cs 2i 0.281 0.451 0.985
Cs 2i 0.791 0.472 0.657
Cs 2i 0.282 0.957 0.484
Mg 2i 0.310 0.452 0.648
Zn 2i 0.308 0.945 0.151
Ni 2i 0.003 0.751 0.749
F 2i 0.932 0.816 0.916
F 2i 0.079 0.467 0.796
F 2i 0.700 0.334 0.279
F 2i 0.727 0.732 0.412
F 2i 0.500 0.746 0.254
F 1d 0.500 0.000 0.000
F 2i 0.922 0.319 0.416
F 2i 0.068 0.967 0.302
F 2i 0.706 0.832 0.777
F 2i 0.729 0.238 0.912
F 1h 0.500 0.500 0.500
Cs has 10 or 11 F at 2.96–3.30 Å; Mg has 6 F at 1.92–2.06 Å; Zn has 6 F at 1.94–2.12 Å; Ni has 6 F at 1.99–2.02 Å.

The relaxation of Cs4MgZnNiF10 on the coarser k-mesh, printed by the script:
step   energy/eV  volume/Å³  force/(eV/Å)  pressure/GPa  cycles
   1  -418.70019    595.105        0.0993         0.113      24
   2  -418.67561    583.278        0.1036         0.992      12
   3  -418.70776    593.686        0.0072        -0.019      16

VASP's OSZICAR for Cs4MgZnNiF10, on the final 4×4×2 k-mesh:
       N       E                     dE             d eps       ncg     rms          rms(c)
DAV:   1     0.515556883640E+04    0.51556E+04   -0.13074E+05 22335   0.266E+03
DAV:   2     0.889140260466E+03   -0.42664E+04   -0.40321E+04 24855   0.985E+02
DAV:   3    -0.380001857329E+03   -0.12691E+04   -0.12264E+04 28650   0.498E+02
DAV:   4    -0.524439627782E+03   -0.14444E+03   -0.14097E+03 28680   0.207E+02
DAV:   5    -0.532243288053E+03   -0.78037E+01   -0.73352E+01 28110   0.421E+01
DAV:   6    -0.533075029403E+03   -0.83174E+00   -0.78820E+00 25770   0.109E+01    0.652E+01
DAV:   7    -0.427604147780E+03    0.10547E+03   -0.23912E+02 26115   0.179E+02    0.563E+01
DAV:   8    -0.420007966442E+03    0.75962E+01   -0.11920E+02 26985   0.231E+02    0.170E+01
DAV:   9    -0.418987275702E+03    0.10207E+01   -0.13549E+01 27840   0.464E+01    0.106E+01
DAV:  10    -0.418321505373E+03    0.66577E+00   -0.73572E+00 27315   0.432E+01    0.648E+00
DAV:  11    -0.418624485800E+03   -0.30298E+00   -0.29988E+00 27585   0.998E+00    0.303E+00
DAV:  12    -0.418693233161E+03   -0.68747E-01   -0.37534E-01 27900   0.765E+00    0.133E+00
DAV:  13    -0.418709634613E+03   -0.16401E-01   -0.50955E-02 27210   0.337E+00    0.789E-01
DAV:  14    -0.418710224948E+03   -0.59034E-03   -0.14480E-02 27615   0.113E+00    0.590E-01
DAV:  15    -0.418712517636E+03   -0.22927E-02   -0.43822E-03 28680   0.991E-01    0.323E-01
DAV:  16    -0.418712421124E+03    0.96512E-04   -0.10945E-03 27270   0.447E-01    0.167E-01
DAV:  17    -0.418712180832E+03    0.24029E-03   -0.62244E-04 28305   0.476E-01    0.563E-02
DAV:  18    -0.418712131408E+03    0.49424E-04   -0.19952E-04 26790   0.122E-01    0.316E-02
DAV:  19    -0.418712096124E+03    0.35284E-04   -0.21513E-05 14895   0.129E-01    0.146E-02
DAV:  20    -0.418712072384E+03    0.23740E-04   -0.94283E-06 12630   0.987E-02    0.101E-02
DAV:  21    -0.418712056396E+03    0.15988E-04   -0.10019E-05 12750   0.123E-01    0.606E-03
DAV:  22    -0.418712052868E+03    0.35279E-05   -0.20124E-05 13620   0.656E-02
   1 F= -.41871205E+03 E0= -.41871205E+03  d E =-.141436E-78  mag=     3.9998

Cs4MgZnNi2F12, as DFT relaxed it:
R3m; a 6.043, b 6.043, c 29.259, α 90.0, β 90.0, γ 120.0
Cs 3a 0.000 0.000 0.286
Cs 3a 0.000 0.000 0.130
Cs 3a 0.667 0.333 0.047
Cs 3a 0.667 0.333 0.204
Mg 3a 0.667 0.333 0.333
Zn 3a 0.333 0.667 0.072
Ni 3a 0.333 0.667 0.259
Ni 3a 0.333 0.667 0.167
F 9b 0.503 0.005 0.295
F 9b 0.163 0.325 0.039
F 9b 0.619 0.810 0.212
F 9b 0.477 0.523 0.122
Cs has 12 F at 2.93–3.17 Å; Mg has 6 F at 2.05 Å; Zn has 6 F at 2.04–2.10 Å; Ni has 6 F at 1.99–2.05 Å.

The relaxation of Cs4MgZnNi2F12 on the coarser k-mesh, printed by the script:
step   energy/eV  volume/Å³  force/(eV/Å)  pressure/GPa  cycles
   1   -234.3541     308.36        0.0991          0.21      24
   2  -234.33182    314.568        0.0944        -1.004      21
   3  -234.35805    308.452        0.0084         0.031      13

VASP's OSZICAR for Cs4MgZnNi2F12, on the final 5×5×3 k-mesh:
       N       E                     dE             d eps       ncg     rms          rms(c)
DAV:   1     0.385273695709E+04    0.38527E+04   -0.78525E+04 15616   0.313E+03
DAV:   2     0.874610295538E+03   -0.29781E+04   -0.27481E+04 17816   0.112E+03
DAV:   3    -0.120027384908E+03   -0.99464E+03   -0.94693E+03 21112   0.685E+02
DAV:   4    -0.292268832845E+03   -0.17224E+03   -0.16762E+03 21120   0.296E+02
DAV:   5    -0.304769738583E+03   -0.12501E+02   -0.11935E+02 21096   0.804E+01
DAV:   6    -0.306121865447E+03   -0.13521E+01   -0.12861E+01 21032   0.241E+01    0.454E+01
DAV:   7    -0.239211183416E+03    0.66911E+02   -0.13109E+02 19800   0.202E+02    0.404E+01
DAV:   8    -0.237173193735E+03    0.20380E+01   -0.92188E+01 19200   0.215E+02    0.406E+01
DAV:   9    -0.232877489779E+03    0.42957E+01   -0.37816E+01 19592   0.122E+02    0.121E+01
DAV:  10    -0.233978488156E+03   -0.11010E+01   -0.36394E+00 20616   0.500E+01    0.801E+00
DAV:  11    -0.234170704699E+03   -0.19222E+00   -0.21420E+00 19896   0.355E+01    0.481E+00
DAV:  12    -0.234309051380E+03   -0.13835E+00   -0.87733E-01 21080   0.148E+01    0.270E+00
DAV:  13    -0.234319687159E+03   -0.10636E-01   -0.18125E-01 20376   0.684E+00    0.152E+00
DAV:  14    -0.234355674499E+03   -0.35987E-01   -0.56147E-02 19656   0.102E+01    0.475E-01
DAV:  15    -0.234357961176E+03   -0.22867E-02   -0.17043E-02 21072   0.201E+00    0.344E-01
DAV:  16    -0.234357634930E+03    0.32625E-03   -0.32085E-03 20720   0.157E+00    0.218E-01
DAV:  17    -0.234357435431E+03    0.19950E-03   -0.13203E-03 20088   0.653E-01    0.117E-01
DAV:  18    -0.234357321762E+03    0.11367E-03   -0.10560E-03 20560   0.953E-01    0.655E-02
DAV:  19    -0.234357294430E+03    0.27333E-04   -0.27432E-04 20544   0.218E-01    0.488E-02
DAV:  20    -0.234357282467E+03    0.11963E-04   -0.32856E-05 11880   0.242E-01    0.254E-02
DAV:  21    -0.234357276782E+03    0.56847E-05   -0.65904E-05 15752   0.183E-01    0.116E-02
DAV:  22    -0.234357271223E+03    0.55595E-05   -0.16737E-05  9960   0.932E-02
   1 F= -.23435727E+03 E0= -.23435727E+03  d E =-.247238E-69  mag=     4.0000

Cs5MgZn2Ni2F15, as DFT relaxed it:
R-3m; a 6.141, b 6.141, c 37.646, α 90.0, β 90.0, γ 120.0
Cs 6c 0.333 0.667 0.905
Cs 6c 0.667 0.333 0.702
Cs 3b 0.667 0.333 0.833
Mg 3a 0.000 0.000 0.000
Zn 6c 0.333 0.667 0.807
Ni 6c 0.333 0.667 0.736
F 18h 0.618 0.809 0.700
F 9d 0.667 0.833 0.833
F 18h 0.856 0.712 0.897
Cs has 12 F at 3.07–3.31 Å; Mg has 6 F at 1.97 Å; Zn has 6 F at 2.03–2.08 Å; Ni has 6 F at 1.99–2.02 Å.

The relaxation of Cs5MgZn2Ni2F15 on the coarser k-mesh, printed by the script:
step   energy/eV  volume/Å³  force/(eV/Å)  pressure/GPa  cycles
   1  -291.59014    411.481        0.1197         0.109      22
   2  -291.57372    403.305        0.1277         1.124      12
   3  -291.59722     409.88        0.0064        -0.016      15

VASP's OSZICAR for Cs5MgZn2Ni2F15, on the final 5×5×2 k-mesh:
       N       E                     dE             d eps       ncg     rms          rms(c)
DAV:   1     0.388630996718E+04    0.38863E+04   -0.10330E+05 16770   0.280E+03
DAV:   2     0.657398265885E+03   -0.32289E+04   -0.29779E+04 17850   0.100E+03
DAV:   3    -0.272313690345E+03   -0.92971E+03   -0.89184E+03 21180   0.487E+02
DAV:   4    -0.371766939845E+03   -0.99453E+02   -0.96606E+02 21000   0.196E+02
DAV:   5    -0.378457559901E+03   -0.66906E+01   -0.64640E+01 20670   0.437E+01
DAV:   6    -0.378934015781E+03   -0.47646E+00   -0.46604E+00 18705   0.111E+01    0.553E+01
DAV:   7    -0.295326352128E+03    0.83608E+02   -0.29979E+02 19380   0.182E+02    0.257E+01
DAV:   8    -0.293071854549E+03    0.22545E+01   -0.15995E+01 20505   0.117E+02    0.149E+01
DAV:   9    -0.291280221158E+03    0.17916E+01   -0.11111E+01 19125   0.120E+02    0.633E+00
DAV:  10    -0.291542846590E+03   -0.26263E+00   -0.42596E+00 21600   0.208E+01    0.474E+00
DAV:  11    -0.291572169989E+03   -0.29323E-01   -0.79936E-01 20505   0.187E+01    0.285E+00
DAV:  12    -0.291597152966E+03   -0.24983E-01   -0.20405E-01 20115   0.127E+01    0.707E-01
DAV:  13    -0.291601595850E+03   -0.44429E-02   -0.78891E-02 21390   0.609E+00    0.555E-01
DAV:  14    -0.291601917481E+03   -0.32163E-03   -0.85147E-03 20805   0.214E+00    0.449E-01
DAV:  15    -0.291600412301E+03    0.15052E-02   -0.56025E-03 20190   0.184E+00    0.260E-01
DAV:  16    -0.291599000414E+03    0.14119E-02   -0.36581E-03 20190   0.132E+00    0.141E-01
DAV:  17    -0.291598505721E+03    0.49469E-03   -0.27199E-03 20640   0.124E+00    0.826E-02
DAV:  18    -0.291598396737E+03    0.10898E-03   -0.75514E-04 21120   0.359E-01    0.639E-02
DAV:  19    -0.291598351044E+03    0.45693E-04   -0.16489E-04 19920   0.265E-01    0.479E-02
DAV:  20    -0.291598254156E+03    0.96888E-04   -0.10276E-04 17175   0.364E-01    0.396E-02
DAV:  21    -0.291598246811E+03    0.73452E-05   -0.10183E-04 18135   0.124E-01    0.369E-02
DAV:  22    -0.291598253956E+03   -0.71455E-05   -0.42921E-05 14595   0.439E-02
   1 F= -.29159825E+03 E0= -.29159825E+03  d E =-.159115E-41  mag=     3.9999

Cs5Mg2ZnNi2F15, as DFT relaxed it:
R3m; a 6.127, b 6.127, c 37.558, α 90.0, β 90.0, γ 120.0
Cs 3a 0.000 0.000 0.261
Cs 3a 0.000 0.000 0.130
Cs 3a 0.667 0.333 0.333
Cs 3a 0.667 0.333 0.202
Cs 3a 0.667 0.333 0.071
Mg 3a 0.333 0.667 0.306
Mg 3a 0.333 0.667 0.166
Zn 3a 0.333 0.667 0.025
Ni 3a 0.333 0.667 0.096
Ni 3a 0.333 0.667 0.235
F 9b 0.048 0.524 0.132
F 9b 0.661 0.831 0.332
F 9b 0.191 0.382 0.200
F 9b 0.475 0.525 0.270
F 9b 0.189 0.379 0.063
Cs has 12 F at 3.06–3.32 Å; Mg has 6 F at 1.97–2.03 Å; Zn has 6 F at 2.04–2.09 Å; Ni has 6 F at 1.99–2.03 Å.

The relaxation of Cs5Mg2ZnNi2F15 on the coarser k-mesh, printed by the script:
step   energy/eV  volume/Å³  force/(eV/Å)  pressure/GPa  cycles
   1  -290.77479    408.703          0.12          0.07      22
   2  -290.75941    400.582        0.1261         1.075      12
   3  -290.78002    407.067         0.019         0.003      13

VASP's OSZICAR for Cs5Mg2ZnNi2F15, on the final 5×5×2 k-mesh:
       N       E                     dE             d eps       ncg     rms          rms(c)
DAV:   1     0.349574615092E+04    0.34957E+04   -0.10259E+05 15165   0.275E+03
DAV:   2     0.387978586745E+03   -0.31078E+04   -0.29706E+04 18540   0.104E+03
DAV:   3    -0.323991122240E+03   -0.71197E+03   -0.69573E+03 19200   0.470E+02
DAV:   4    -0.373093657342E+03   -0.49103E+02   -0.47511E+02 19005   0.139E+02
DAV:   5    -0.375544081718E+03   -0.24504E+01   -0.23619E+01 18225   0.255E+01
DAV:   6    -0.375780389443E+03   -0.23631E+00   -0.23043E+00 16440   0.815E+00    0.512E+01
DAV:   7    -0.294411093551E+03    0.81369E+02   -0.25105E+02 17730   0.184E+02    0.220E+01
DAV:   8    -0.292148266334E+03    0.22628E+01   -0.13136E+01 18465   0.959E+01    0.131E+01
DAV:   9    -0.290483903232E+03    0.16644E+01   -0.97819E+00 17670   0.862E+01    0.620E+00
DAV:  10    -0.290708353785E+03   -0.22445E+00   -0.36834E+00 19215   0.182E+01    0.433E+00
DAV:  11    -0.290748653500E+03   -0.40300E-01   -0.74977E-01 18510   0.167E+01    0.213E+00
DAV:  12    -0.290777877522E+03   -0.29224E-01   -0.16866E-01 17415   0.137E+01    0.623E-01
DAV:  13    -0.290781614090E+03   -0.37366E-02   -0.40284E-02 19380   0.322E+00    0.606E-01
DAV:  14    -0.290782686056E+03   -0.10720E-02   -0.46103E-03 18510   0.946E-01    0.478E-01
DAV:  15    -0.290782434636E+03    0.25142E-03   -0.42823E-03 17055   0.204E+00    0.252E-01
DAV:  16    -0.290782370919E+03    0.63718E-04   -0.21686E-03 19440   0.669E-01    0.103E-01
DAV:  17    -0.290782241670E+03    0.12925E-03   -0.58969E-04 18615   0.540E-01    0.513E-02
DAV:  18    -0.290782204839E+03    0.36831E-04   -0.17003E-04 18840   0.161E-01    0.330E-02
DAV:  19    -0.290782187508E+03    0.17332E-04   -0.53147E-05 13590   0.213E-01    0.213E-02
DAV:  20    -0.290782174592E+03    0.12915E-04   -0.16338E-05  9795   0.930E-02    0.164E-02
DAV:  21    -0.290782153728E+03    0.20864E-04   -0.29996E-05 11730   0.102E-01    0.146E-02
DAV:  22    -0.290782154774E+03   -0.10457E-05   -0.24595E-05 11070   0.708E-02
   1 F= -.29078215E+03 E0= -.29078215E+03  d E =-.693770E-44  mag=     3.9999

Cs7Zn4F15, as DFT relaxed it:
P21/c; a 7.823, b 10.834, c 11.504, α 90.0, β 93.2, γ 90.0
Cs 4e 0.997 0.680 0.527
Cs 4e 0.338 0.345 0.195
Cs 4e 0.832 0.996 0.668
Cs 2b 0.500 0.000 0.000
Zn 4e 0.762 0.171 0.228
Zn 4e 0.574 0.337 0.930
F 4e 0.165 0.523 0.354
F 4e 0.672 0.189 0.835
F 4e 0.189 0.591 0.101
F 4e 0.651 0.763 0.558
F 4e 0.479 0.601 0.241
F 4e 0.989 0.252 0.725
F 4e 0.668 0.261 0.082
F 2d 0.500 0.000 0.500
Cs has 8 or 10 F at 2.89–3.28 Å; Zn has 6 F at 1.95–2.16 Å.

The relaxation of Cs7Zn4F15 on the coarser k-mesh, printed by the script:
step   energy/eV  volume/Å³  force/(eV/Å)  pressure/GPa  cycles
   1  -669.23522   1012.494        0.1749        -1.304      11
   2  -669.37356     992.37        0.1784        -0.623      16
   3  -669.45226    970.569        0.0221         0.137      14
   4  -669.45401    973.572        0.0187        -0.008      15

VASP's OSZICAR for Cs7Zn4F15, on the final 3×2×2 k-mesh:
       N       E                     dE             d eps       ncg     rms          rms(c)
DAV:   1    -0.669580456157E+03   -0.66958E+03   -0.10739E+01  7110   0.204E+01    0.439E+00
DAV:   2    -0.669509836251E+03    0.70620E-01   -0.86535E-01  7245   0.162E+01    0.381E+00
DAV:   3    -0.669502477966E+03    0.73583E-02   -0.85118E-02  8640   0.224E+00    0.306E+00
DAV:   4    -0.669493469202E+03    0.90088E-02   -0.22861E-02  8085   0.154E+00    0.146E-01
DAV:   5    -0.669494054671E+03   -0.58547E-03   -0.88442E-03  8190   0.662E-01    0.103E-01
DAV:   6    -0.669493977212E+03    0.77459E-04   -0.61869E-04  7695   0.169E-01    0.381E-02
DAV:   7    -0.669493920879E+03    0.56333E-04   -0.15040E-05  4065   0.107E-01    0.219E-02
DAV:   8    -0.669493848048E+03    0.72831E-04   -0.91833E-05  5685   0.539E-02    0.120E-02
DAV:   9    -0.669493835815E+03    0.12233E-04   -0.23686E-05  3765   0.587E-02
   1 F= -.66949384E+03 E0= -.66949384E+03  d E =-.169379E-26

The lowest states of the two searches for Cs5Mg2Zn2Ni2F17, in the potential:
group  atoms  Å³/atom  meV/atom
Cm        56    16.31       0.0
Cm        56    16.32       0.1
Cm        56    16.33       0.1
Cm        28    16.33       0.1
Cm        56    16.32       0.2
Cm        56    16.58       0.5
P1        28    16.87      39.4
P1        28    16.86      39.6
P1        28    16.89      40.3
P1        56    16.88      40.6
P1        28    16.87      41.3
P1        56    16.89      41.7

The lowest of them:
Cm; a 21.322, b 6.187, c 15.710, α 90.0, β 118.2, γ 90.0
Cs 2a 0.773 0.000 0.798
Cs 2a 0.559 0.000 0.665
Cs 2a 0.673 0.000 0.988
Cs 2a 0.833 0.500 0.990
Cs 2a 0.429 0.000 0.304
Cs 2a 0.272 0.500 0.298
Cs 2a 0.559 0.000 0.164
Cs 2a 0.675 0.000 0.489
Cs 2a 0.333 0.000 0.490
Cs 2a 0.428 0.000 0.803
Mg 2a 0.238 0.000 0.131
Mg 2a 0.365 0.500 0.151
Mg 2a 0.614 0.500 0.359
Mg 2a 0.738 0.500 0.630
Zn 2a 0.460 0.500 0.082
Zn 2a 0.497 0.500 0.414
Zn 2a 0.461 0.500 0.581
Zn 2a 0.497 0.500 0.916
Ni 2a 0.614 0.500 0.858
Ni 2a 0.667 0.500 0.730
Ni 2a 0.166 0.000 0.231
Ni 2a 0.366 0.500 0.651
F 4b 0.670 0.715 0.827
F 4b 0.436 0.719 0.155
F 2a 0.407 0.500 0.294
F 4b 0.972 0.208 0.992
F 2a 0.562 0.500 0.695
F 4b 0.553 0.293 0.882
F 4b 0.168 0.788 0.138
F 2a 0.773 0.500 0.773
F 4b 0.301 0.250 0.140
F 2a 0.691 0.500 0.992
F 2a 0.343 0.500 0.013
F 4b 0.168 0.214 0.326
F 4b 0.437 0.721 0.654
F 2a 0.407 0.500 0.795
F 4b 0.473 0.708 0.491
F 2a 0.562 0.500 0.196
F 4b 0.553 0.295 0.381
F 4b 0.668 0.288 0.638
F 2a 0.273 0.000 0.274
F 4b 0.801 0.748 0.640
F 2a 0.690 0.500 0.491
F 2a 0.344 0.500 0.511
Cs has 10 to 12 F at 2.88–3.49 Å; Mg has 6 F at 1.91–2.26 Å; Zn has 5 or 6 F at 1.96–2.21 Å; Ni has 6 F at 1.97–2.26 Å.

The lowest states of the two searches for Cs4MgZnNiF10, in the potential:
group  atoms  Å³/atom  meV/atom
P-1       34    17.50       0.0
P-1       34    17.50       0.0
P-1       34    17.50       0.0
P-1       34    17.50       0.0
P-1       34    17.50       0.1
Cm        17    17.50       0.1
Cm        17    17.50       0.1
Cm        34    17.53       2.9
Cm        34    17.53       2.9
Cm        34    17.53       3.0
Cm        34    17.53       3.0
Pm        34    17.53       3.0

The lowest of them:
P-1; a 7.737, b 7.860, c 11.663, α 74.4, β 72.2, γ 63.1
Cs 2i 0.788 0.970 0.157
Cs 2i 0.280 0.452 0.985
Cs 2i 0.792 0.471 0.656
Cs 2i 0.281 0.957 0.484
Mg 2i 0.311 0.451 0.648
Zn 2i 0.310 0.944 0.151
Ni 2i 0.003 0.750 0.750
F 2i 0.930 0.817 0.916
F 2i 0.080 0.466 0.797
F 2i 0.702 0.334 0.279
F 2i 0.723 0.734 0.412
F 2i 0.499 0.746 0.254
F 1d 0.500 0.000 0.000
F 2i 0.921 0.320 0.416
F 2i 0.069 0.967 0.301
F 2i 0.708 0.831 0.776
F 2i 0.725 0.240 0.912
F 1h 0.500 0.500 0.500
Cs has 10 or 11 F at 2.96–3.34 Å; Mg has 6 F at 1.92–2.06 Å; Zn has 6 F at 1.94–2.12 Å; Ni has 6 F at 1.99–2.02 Å.

The lowest states of the two searches for Cs5MgZn2Ni2F15, in the potential:
group  atoms  Å³/atom  meV/atom
R-3m      25    16.46       0.0
R-3m      25    16.46       0.0
Cm        50    16.44       0.5
Pm        50    16.44       0.5
Cm        50    16.45       0.6
Cm        50    16.44       0.6
Cm        50    16.44       0.6
Cm        50    16.43       0.6
Pm        50    16.43       0.6
Cm        50    16.43       0.6
R3m       25    16.47       0.7
R3m       50    16.44       0.9

The lowest of them:
R-3m; a 6.146, b 6.146, c 37.741, α 90.0, β 90.0, γ 120.0
Cs 6c 0.333 0.667 0.905
Cs 6c 0.667 0.333 0.703
Cs 3b 0.667 0.333 0.833
Mg 3a 0.000 0.000 0.000
Zn 6c 0.333 0.667 0.807
Ni 6c 0.333 0.667 0.736
F 18h 0.616 0.808 0.700
F 9d 0.667 0.833 0.833
F 18h 0.857 0.714 0.897
Cs has 12 F at 3.07–3.33 Å; Mg has 6 F at 1.97 Å; Zn has 6 F at 2.03–2.08 Å; Ni has 6 F at 1.99–2.02 Å.

The lowest states of the two searches for Cs5Mg2ZnNi2F15, in the potential:
group  atoms  Å³/atom  meV/atom
R3m       25    16.35       0.0
R3m       25    16.35       0.0
Cm        50    16.36       0.4
Cm        50    16.36       0.4
R3m       50    16.36       0.4
Cm        50    16.36       0.4
Cm        50    16.36       0.5
Pm        50    16.36       0.5
Cm        50    16.34       0.5
R3m       50    16.36       0.6
Cm        50    16.36       0.6
Pm        50    16.34       0.6

The lowest of them:
R3m; a 6.133, b 6.133, c 37.645, α 90.0, β 90.0, γ 120.0
Cs 3a 0.667 0.333 0.072
Cs 3a 0.667 0.333 0.203
Cs 3a 0.000 0.000 0.000
Cs 3a 0.000 0.000 0.131
Cs 3a 0.000 0.000 0.262
Mg 3a 0.333 0.667 0.027
Mg 3a 0.333 0.667 0.167
Zn 3a 0.333 0.667 0.309
Ni 3a 0.333 0.667 0.237
Ni 3a 0.333 0.667 0.098
F 9b 0.192 0.808 0.201
F 9b 0.498 0.502 0.001
F 9b 0.475 0.950 0.133
F 9b 0.616 0.808 0.063
F 9b 0.476 0.952 0.271
Cs has 12 F at 3.07–3.33 Å; Mg has 6 F at 1.97–2.03 Å; Zn has 6 F at 2.03–2.08 Å; Ni has 6 F at 1.98–2.02 Å.

The lowest states of the two searches for Cs5Mg2Zn2NiF15, in the potential:
group  atoms  Å³/atom  meV/atom
R3m       25    15.22       0.0
Cm        50    15.24       0.1
R3m       25    15.23       0.1
Pm        50    15.23       0.2
R3m       25    15.25       0.2
P21/m     50    15.23       0.2
R3m       25    16.48       1.2
Cm        50    16.48       1.3
R3m       50    16.45       1.5
R3m       25    16.41       1.5
Cm        50    16.46       1.8
Cm        50    16.43       1.8

The lowest of them:
R3m; a 6.022, b 6.022, c 36.352, α 90.0, β 90.0, γ 120.0
Cs 3a 0.333 0.667 0.072
Cs 3a 0.667 0.333 0.210
Cs 3a 0.000 0.000 0.004
Cs 3a 0.000 0.000 0.131
Cs 3a 0.333 0.667 0.270
Mg 3a 0.667 0.333 0.034
Mg 3a 0.333 0.667 0.171
Zn 3a 0.000 0.000 0.231
Zn 3a 0.667 0.333 0.111
Ni 3a 0.000 0.000 0.308
F 9b 0.663 0.831 0.202
F 9b 0.997 0.499 0.005
F 9b 0.498 0.502 0.140
F 9b 0.808 0.617 0.071
F 9b 0.858 0.142 0.271
Cs has 12 F at 2.96–3.15 Å; Mg has 6 F at 2.00–2.06 Å; Zn has 6 F at 2.04–2.08 Å; Ni has 6 F at 2.01–2.06 Å.

The lowest states of the two searches for Cs4MgZnNi2F12, in the potential:
group  atoms  Å³/atom  meV/atom
R3m       20    15.42       0.0
R3m       20    15.42       0.0
P21/m     40    15.42       0.0
P21/m     40    15.42       0.0
P2/m      40    15.42       0.1
Pm        40    15.44       0.5
Pm        40    15.44       0.5
Pm        40    15.44       0.6
Pm        40    15.44       0.6
Pm        40    15.44       0.6
Pm        40    15.44       0.6
Pm        40    15.44       0.7

The lowest of them:
R3m; a 6.040, b 6.040, c 29.284, α 90.0, β 90.0, γ 120.0
Cs 3a 0.000 0.000 0.285
Cs 3a 0.000 0.000 0.130
Cs 3a 0.667 0.333 0.048
Cs 3a 0.667 0.333 0.204
Mg 3a 0.667 0.333 0.333
Zn 3a 0.333 0.667 0.072
Ni 3a 0.333 0.667 0.260
Ni 3a 0.333 0.667 0.167
F 9b 0.502 0.004 0.295
F 9b 0.163 0.326 0.039
F 9b 0.618 0.809 0.212
F 9b 0.477 0.523 0.122
Cs has 12 F at 2.93–3.17 Å; Mg has 6 F at 2.06 Å; Zn has 6 F at 2.03–2.09 Å; Ni has 6 F at 1.99–2.04 Å.
